# Phonons of F1 in DFT: Mg5V4SeS12

Calculated with VASP (r²SCAN+rVV10) and phonopy.

## The displacements

| Run | Atom | Displacement (Å) | Energy above the undisplaced cell (meV) | Restoring force over displacement (eV/Å²) | Electronic steps |
| --- | --- | --- | --- | --- | --- |
| 1 | Mg 1 | −0.0173 −0.0101 0.0000 | 0.74 | 4.397 | 26 |
| 2 | Mg 1 | −0.0173 0.0100 0.0000 | 1.39 | 7.640 | 26 |
| 3 | Mg 1 | −0.0079 0.0048 −0.0177 | 1.53 | 8.461 | 26 |
| 4 | Mg 4 | −0.0173 −0.0101 0.0000 | 1.77 | 8.217 | 26 |
| 5 | Mg 4 | −0.0173 0.0100 0.0000 | 1.55 | 7.668 | 26 |
| 6 | Mg 4 | −0.0079 0.0048 −0.0177 | 0.85 | 3.145 | 26 |
| 7 | Mg 7 | −0.0173 −0.0101 0.0000 | 1.25 | 6.393 | 26 |
| 8 | Mg 7 | −0.0173 0.0100 0.0000 | 1.22 | 5.970 | 26 |
| 9 | Mg 7 | −0.0079 0.0048 −0.0177 | 0.31 | 1.730 | 26 |
| 10 | Mg 10 | −0.0173 −0.0101 0.0000 | 1.10 | 5.521 | 26 |
| 11 | Mg 10 | −0.0173 0.0100 0.0000 | 1.09 | 5.434 | 26 |
| 12 | Mg 10 | −0.0079 0.0048 −0.0177 | 1.40 | 6.695 | 26 |
| 13 | Mg 13 | −0.0173 −0.0101 0.0000 | 1.00 | 4.350 | 26 |
| 14 | Mg 13 | −0.0173 0.0100 0.0000 | 1.36 | 6.084 | 26 |
| 15 | Mg 13 | −0.0079 0.0048 −0.0177 | 1.39 | 6.187 | 26 |
| 16 | S 16 | −0.0173 −0.0101 0.0000 | 2.07 | 10.607 | 26 |
| 17 | S 16 | −0.0173 0.0100 0.0000 | 2.03 | 10.093 | 26 |
| 18 | S 16 | −0.0079 0.0048 −0.0177 | 3.10 | 15.958 | 26 |
| 19 | S 19 | −0.0173 −0.0101 0.0000 | 1.42 | 7.035 | 26 |
| 20 | S 19 | −0.0173 0.0100 0.0000 | 1.43 | 8.115 | 26 |
| 21 | S 19 | −0.0079 0.0048 −0.0177 | 2.14 | 11.005 | 26 |
| 22 | S 22 | −0.0173 −0.0101 0.0000 | 1.53 | 6.958 | 26 |
| 23 | S 22 | −0.0173 0.0100 0.0000 | 2.03 | 8.461 | 26 |
| 24 | S 22 | −0.0079 0.0048 −0.0177 | 2.21 | 10.092 | 26 |
| 25 | S 25 | −0.0173 −0.0101 0.0000 | 1.76 | 7.987 | 26 |
| 26 | S 25 | −0.0173 0.0100 0.0000 | 1.60 | 7.637 | 26 |
| 27 | S 25 | −0.0079 0.0048 −0.0177 | 2.55 | 13.058 | 26 |
| 28 | S 28 | −0.0173 −0.0101 0.0000 | 1.89 | 10.354 | 26 |
| 29 | S 28 | −0.0173 0.0100 0.0000 | 2.06 | 8.901 | 26 |
| 30 | S 28 | −0.0079 0.0048 −0.0177 | 2.52 | 10.875 | 26 |
| 31 | S 31 | −0.0173 −0.0101 0.0000 | 1.86 | 10.419 | 26 |
| 32 | S 31 | −0.0173 0.0100 0.0000 | 1.13 | 8.729 | 26 |
| 33 | S 31 | −0.0079 0.0048 −0.0177 | 1.72 | 10.983 | 26 |
| 34 | S 34 | −0.0173 −0.0101 0.0000 | 1.41 | 7.207 | 26 |
| 35 | S 34 | −0.0173 0.0100 0.0000 | 1.52 | 7.710 | 26 |
| 36 | S 34 | −0.0079 0.0048 −0.0177 | 2.61 | 13.476 | 26 |
| 37 | S 37 | −0.0173 −0.0101 0.0000 | 0.81 | 4.320 | 26 |
| 38 | S 37 | −0.0173 0.0100 0.0000 | 1.54 | 7.738 | 26 |
| 39 | S 37 | −0.0079 0.0048 −0.0177 | 1.57 | 8.252 | 26 |
| 40 | S 40 | −0.0173 −0.0101 0.0000 | 1.96 | 9.588 | 26 |
| 41 | S 40 | −0.0173 0.0100 0.0000 | 1.72 | 8.547 | 26 |
| 42 | S 40 | −0.0079 0.0048 −0.0177 | 1.08 | 5.092 | 26 |
| 43 | S 43 | −0.0173 −0.0101 0.0000 | 2.02 | 10.098 | 26 |
| 44 | S 43 | −0.0173 0.0100 0.0000 | 1.56 | 8.503 | 26 |
| 45 | S 43 | −0.0079 0.0048 −0.0177 | 2.03 | 10.153 | 26 |
| 46 | S 46 | −0.0173 −0.0101 0.0000 | 1.91 | 9.493 | 26 |
| 47 | S 46 | −0.0173 0.0100 0.0000 | 1.66 | 8.180 | 26 |
| 48 | S 46 | −0.0079 0.0048 −0.0177 | 1.98 | 10.110 | 26 |
| 49 | S 49 | −0.0173 −0.0101 0.0000 | 1.58 | 7.940 | 26 |
| 50 | S 49 | −0.0173 0.0100 0.0000 | 1.52 | 7.988 | 26 |
| 51 | S 49 | −0.0079 0.0048 −0.0177 | 0.97 | 5.357 | 26 |
| 52 | V 52 | −0.0173 −0.0101 0.0000 | 1.93 | 12.466 | 26 |
| 53 | V 52 | −0.0173 0.0100 0.0000 | 2.36 | 13.233 | 26 |
| 54 | V 52 | −0.0079 0.0048 −0.0177 | 2.61 | 13.896 | 26 |
| 55 | V 55 | −0.0173 −0.0101 0.0000 | 3.12 | 12.289 | 26 |
| 56 | V 55 | −0.0173 0.0100 0.0000 | 2.69 | 11.199 | 26 |
| 57 | V 55 | −0.0079 0.0048 −0.0177 | 2.87 | 12.334 | 27 |
| 58 | V 58 | −0.0173 −0.0101 0.0000 | 2.52 | 11.964 | 26 |
| 59 | V 58 | −0.0173 0.0100 0.0000 | 2.24 | 12.611 | 26 |
| 60 | V 58 | −0.0079 0.0048 −0.0177 | 2.75 | 15.075 | 26 |
| 61 | V 61 | −0.0173 −0.0101 0.0000 | 2.31 | 11.639 | 26 |
| 62 | V 61 | −0.0173 0.0100 0.0000 | 1.85 | 9.142 | 26 |
| 63 | V 61 | −0.0079 0.0048 −0.0177 | 2.36 | 12.356 | 26 |
| 64 | Se 64 | −0.0173 −0.0101 0.0000 | 1.31 | 6.935 | 26 |
| 65 | Se 64 | −0.0173 0.0100 0.0000 | 1.96 | 7.820 | 26 |
| 66 | Se 64 | −0.0079 0.0048 −0.0177 | 1.33 | 5.031 | 27 |
| 67 | Mg 1 | 0.0173 0.0101 −0.0000 | 1.04 | 4.500 | 26 |
| 68 | Mg 1 | 0.0173 −0.0100 −0.0000 | 1.59 | 7.268 | 26 |
| 69 | Mg 1 | 0.0079 −0.0048 0.0177 | 1.89 | 8.614 | 26 |
| 70 | Mg 4 | 0.0173 0.0101 −0.0000 | 1.54 | 8.329 | 26 |
| 71 | Mg 4 | 0.0173 −0.0100 −0.0000 | 1.52 | 7.670 | 26 |
| 72 | Mg 4 | 0.0079 −0.0048 0.0177 | 0.40 | 3.105 | 26 |
| 73 | Mg 7 | 0.0173 0.0101 −0.0000 | 1.31 | 6.360 | 26 |
| 74 | Mg 7 | 0.0173 −0.0100 −0.0000 | 1.16 | 5.890 | 26 |
| 75 | Mg 7 | 0.0079 −0.0048 0.0177 | 0.36 | 1.662 | 26 |
| 76 | Mg 10 | 0.0173 0.0101 −0.0000 | 1.09 | 5.421 | 26 |
| 77 | Mg 10 | 0.0173 −0.0100 −0.0000 | 1.07 | 5.318 | 26 |
| 78 | Mg 10 | 0.0079 −0.0048 0.0177 | 1.30 | 6.819 | 26 |
| 79 | Mg 13 | 0.0173 0.0101 −0.0000 | 0.71 | 4.190 | 26 |
| 80 | Mg 13 | 0.0173 −0.0100 −0.0000 | 1.02 | 5.835 | 26 |
| 81 | Mg 13 | 0.0079 −0.0048 0.0177 | 1.08 | 6.173 | 26 |
| 82 | S 16 | 0.0173 0.0101 −0.0000 | 2.23 | 10.874 | 26 |
| 83 | S 16 | 0.0173 −0.0100 −0.0000 | 1.93 | 9.717 | 26 |
| 84 | S 16 | 0.0079 −0.0048 0.0177 | 3.39 | 16.524 | 26 |
| 85 | S 19 | 0.0173 0.0101 −0.0000 | 1.43 | 7.248 | 26 |
| 86 | S 19 | 0.0173 −0.0100 −0.0000 | 1.80 | 8.004 | 26 |
| 87 | S 19 | 0.0079 −0.0048 0.0177 | 2.20 | 10.639 | 26 |
| 88 | S 22 | 0.0173 0.0101 −0.0000 | 1.30 | 7.185 | 26 |
| 89 | S 22 | 0.0173 −0.0100 −0.0000 | 1.32 | 8.287 | 26 |
| 90 | S 22 | 0.0079 −0.0048 0.0177 | 1.77 | 9.831 | 26 |
| 91 | S 25 | 0.0173 0.0101 −0.0000 | 1.40 | 7.766 | 26 |
| 92 | S 25 | 0.0173 −0.0100 −0.0000 | 1.49 | 7.815 | 26 |
| 93 | S 25 | 0.0079 −0.0048 0.0177 | 2.77 | 13.529 | 26 |
| 94 | S 28 | 0.0173 0.0101 −0.0000 | 2.19 | 10.076 | 26 |
| 95 | S 28 | 0.0173 −0.0100 −0.0000 | 1.55 | 9.152 | 27 |
| 96 | S 28 | 0.0079 −0.0048 0.0177 | 1.81 | 10.734 | 26 |
| 97 | S 31 | 0.0173 0.0101 −0.0000 | 2.28 | 10.246 | 26 |
| 98 | S 31 | 0.0173 −0.0100 −0.0000 | 2.41 | 8.973 | 26 |
| 99 | S 31 | 0.0079 −0.0048 0.0177 | 2.71 | 11.195 | 27 |
| 100 | S 34 | 0.0173 0.0101 −0.0000 | 1.45 | 7.082 | 26 |
| 101 | S 34 | 0.0173 −0.0100 −0.0000 | 1.58 | 7.756 | 26 |
| 102 | S 34 | 0.0079 −0.0048 0.0177 | 2.64 | 12.738 | 26 |
| 103 | S 37 | 0.0173 0.0101 −0.0000 | 0.94 | 4.428 | 26 |
| 104 | S 37 | 0.0173 −0.0100 −0.0000 | 1.60 | 7.960 | 26 |
| 105 | S 37 | 0.0079 −0.0048 0.0177 | 1.74 | 8.270 | 26 |
| 106 | S 40 | 0.0173 0.0101 −0.0000 | 1.86 | 9.484 | 26 |
| 107 | S 40 | 0.0173 −0.0100 −0.0000 | 1.70 | 8.521 | 26 |
| 108 | S 40 | 0.0079 −0.0048 0.0177 | 0.99 | 5.240 | 26 |
| 109 | S 43 | 0.0173 0.0101 −0.0000 | 2.06 | 10.299 | 26 |
| 110 | S 43 | 0.0173 −0.0100 −0.0000 | 1.80 | 8.272 | 26 |
| 111 | S 43 | 0.0079 −0.0048 0.0177 | 1.98 | 9.869 | 26 |
| 112 | S 46 | 0.0173 0.0101 −0.0000 | 1.83 | 9.199 | 26 |
| 113 | S 46 | 0.0173 −0.0100 −0.0000 | 1.65 | 8.387 | 26 |
| 114 | S 46 | 0.0079 −0.0048 0.0177 | 2.12 | 10.435 | 26 |
| 115 | S 49 | 0.0173 0.0101 −0.0000 | 1.61 | 8.032 | 26 |
| 116 | S 49 | 0.0173 −0.0100 −0.0000 | 1.70 | 8.082 | 26 |
| 117 | S 49 | 0.0079 −0.0048 0.0177 | 1.14 | 5.155 | 26 |
| 118 | V 52 | 0.0173 0.0101 −0.0000 | 3.06 | 12.456 | 26 |
| 119 | V 52 | 0.0173 −0.0100 −0.0000 | 2.93 | 13.160 | 26 |
| 120 | V 52 | 0.0079 −0.0048 0.0177 | 2.95 | 13.919 | 26 |
| 121 | V 55 | 0.0173 0.0101 −0.0000 | 1.83 | 12.501 | 26 |
| 122 | V 55 | 0.0173 −0.0100 −0.0000 | 1.81 | 11.332 | 26 |
| 123 | V 55 | 0.0079 −0.0048 0.0177 | 2.07 | 12.381 | 27 |
| 124 | V 58 | 0.0173 0.0101 −0.0000 | 2.26 | 11.926 | 26 |
| 125 | V 58 | 0.0173 −0.0100 −0.0000 | 2.82 | 12.634 | 26 |
| 126 | V 58 | 0.0079 −0.0048 0.0177 | 3.22 | 14.766 | 26 |
| 127 | V 61 | 0.0173 0.0101 −0.0000 | 2.35 | 11.634 | 26 |
| 128 | V 61 | 0.0173 −0.0100 −0.0000 | 1.77 | 9.005 | 26 |
| 129 | V 61 | 0.0079 −0.0048 0.0177 | 2.60 | 12.439 | 26 |
| 130 | Se 64 | 0.0173 0.0101 −0.0000 | 1.50 | 7.092 | 26 |
| 131 | Se 64 | 0.0173 −0.0100 −0.0000 | 1.24 | 8.188 | 26 |
| 132 | Se 64 | 0.0079 −0.0048 0.0177 | 0.74 | 5.305 | 26 |

## The run that the report quotes

```
DAV:  20    -0.656204606637E+03    0.50007E-06   -0.90609E-04 16140   0.204E-01    0.771E-02
DAV:  21    -0.656204655302E+03   -0.48665E-04   -0.31750E-04 16824   0.106E-01    0.553E-02
DAV:  22    -0.656204691614E+03   -0.36312E-04   -0.90958E-05 16080   0.649E-02    0.367E-02
DAV:  23    -0.656204708927E+03   -0.17313E-04   -0.28965E-05 12520   0.407E-02    0.237E-02
DAV:  24    -0.656204726354E+03   -0.17427E-04   -0.27725E-05 11288   0.290E-02    0.151E-02
DAV:  25    -0.656204731357E+03   -0.50038E-05   -0.12096E-05  9472   0.211E-02    0.922E-03
DAV:  26    -0.656204732179E+03   -0.82204E-06   -0.43656E-06  7500   0.185E-02
   1 F= -.65620473E+03 E0= -.65620473E+03  d E =-.938438E-10  mag=    11.9997
```

```
  FREE ENERGIE OF THE ION-ELECTRON SYSTEM (eV)
  ---------------------------------------------------
  free  energy   TOTEN  =      -656.20473218 eV

  energy  without entropy=     -656.20473218  energy(sigma->0) =     -656.20473218
 POSITION                                       TOTAL-FORCE (eV/Angst)
 -----------------------------------------------------------------------------------
     -7.57954      2.89727     -3.06457        -0.005341     -0.002687     -0.008978
    -10.93401     -2.98997     -3.06229        -0.007533     -0.002134     -0.005053
    -14.31896      2.89030     -3.05713        -0.007551     -0.001174     -0.006119
    -15.44819     -1.88453     -6.25091         0.004695      0.006044      0.018241
    -18.83314      3.99574     -6.24575         0.003801      0.005256      0.012205
    -12.09372      4.00271     -6.25319         0.004001      0.005547      0.011980
     -8.54104      2.07241     -6.88350        -0.005513     -0.003383      0.002838
    -22.01989      2.05845     -6.86863         0.000806     -0.003350     -0.002472
    -15.28046      2.06543     -6.87607         0.000441     -0.003169     -0.002478
    -11.86225      0.01304     -7.48096        -0.000061     -0.000283      0.003325
    -15.24720      5.89330     -7.47580         0.002435     -0.006558      0.009778
    -18.60168      0.00606     -7.47352        -0.000507     -0.000147      0.003218
    -11.60235      0.56660     -4.11406         0.008607     -0.001467      0.005455
     -4.86292      0.57357     -4.12150         0.006949      0.000014      0.004119
    -18.34177      0.55962     -4.10662         0.008432     -0.001321      0.005886
     -6.07768      2.30156     -9.93418        -0.071959      0.051341     -0.333229
    -19.56447      2.29245     -9.93701        -0.000226     -0.003903     -0.007108
    -12.82505      2.29942     -9.94444        -0.000604     -0.004062     -0.007046
    -17.78815      5.21778     -9.41244        -0.007243      0.009047      0.004251
    -11.04872      5.22475     -9.41987        -0.006467      0.010663      0.003403
    -14.40320     -0.66249     -9.41759        -0.004009      0.011716      0.004141
     -9.42951      2.31784     -9.45077         0.016078     -0.013325      0.006011
    -22.90835      2.30389     -9.43590         0.023073     -0.009637      0.004425
    -16.16893      2.31086     -9.44334         0.013526     -0.010719      0.003157
    -11.28091      1.26172     -1.71932         0.006792      0.004137     -0.007678
     -4.54148      1.26870     -1.72676         0.011113      0.003737     -0.001639
    -18.02033      1.25475     -1.71188         0.006210      0.004852     -0.010131
     -9.56127      4.24284     -1.22696        -0.006043     -0.015440      0.023594
    -12.91574     -1.64440     -1.22468         0.003480     -0.021357      0.012102
     -6.17632     -1.63742     -1.23212         0.003316     -0.021907      0.012350
     -7.87826      1.26074     -1.32022        -0.024438      0.020135     -0.010522
    -11.23273     -4.62650     -1.31794        -0.025156      0.006347      0.005254
    -14.61768      1.25376     -1.31278        -0.024228      0.020382     -0.010697
     -6.21946      2.22738     -7.87559         0.003440     -0.013655      0.181701
    -19.69831      2.21343     -7.86071        -0.001482      0.000502     -0.003467
    -12.95889      2.22040     -7.86815        -0.001846      0.000255     -0.003663
     -6.45428      2.17905     -5.01240        -0.007332      0.000170      0.005073
    -19.93313      2.16509     -4.99753        -0.002352     -0.002142     -0.004647
    -13.19371      2.17207     -5.00497        -0.002353     -0.002232     -0.004154
     -9.68327      4.15310     -6.29478         0.001792      0.001674      0.002948
    -13.03774     -1.73414     -6.29250         0.001029      0.001456      0.002123
    -16.42269      4.14613     -6.28734         0.001493      0.001820      0.002558
    -11.05251     -0.63272     -9.70231        -0.003580      0.006761      0.003830
    -14.43746      5.24755     -9.69716        -0.000610     -0.001843      0.003281
    -17.79193     -0.63970     -9.69488        -0.003221      0.005020      0.004612
    -16.25208     -1.64237     -1.50536         0.001131      0.000608     -0.003242
     -9.51265     -1.63540     -1.51280         0.001014      0.000364     -0.003501
    -12.89760      4.24487     -1.50764         0.011220      0.007118      0.011419
     -9.91415      0.24163     -5.95081        -0.003054      0.003759     -0.004102
    -13.29910      6.12189     -5.94566        -0.002851      0.003735     -0.004138
    -16.65358      0.23465     -5.94338        -0.002799      0.003711     -0.004337
    -11.37711      2.98170     -0.12411        -0.024682     -0.010126      0.015837
    -14.73158     -2.90555     -0.12183        -0.024506     -0.013989     -0.001526
     -7.99216     -2.89857     -0.12927        -0.025390     -0.013606     -0.002565
    -19.29929      6.30356    -10.89386         0.033661      0.012288      0.012369
    -12.55987      6.31054    -10.90130         0.032049      0.010318      0.010787
    -15.91434      0.42330    -10.89902         0.031700      0.011109      0.010328
     -9.85280      0.32245     -0.11044        -0.005008      0.023806     -0.004860
     -3.11338      0.32942     -0.11788         0.048775     -0.007394      0.018760
    -16.59222      0.31547     -0.10301        -0.004684      0.020244     -0.006721
    -12.75542      0.48013     -0.03207         0.001146     -0.002580     -0.007644
     -6.01599      0.48710     -0.03951        -0.002215     -0.002375     -0.007608
     -9.37047     -5.40014     -0.03723        -0.000992     -0.006794      0.013017
     -9.62644      4.27614     -3.63570         0.006763     -0.023194      0.008080
    -12.98092     -1.61110     -3.63342         0.008170     -0.023912      0.008443
     -6.24149     -1.60412     -3.64086         0.008702     -0.024073      0.008427
 -----------------------------------------------------------------------------------
    total drift:                               -0.001414     -0.008037     -0.009640
```

## Frequencies at the wave vectors that the supercell holds, in THz

(−0.333, 0.333, −0.333): 1.70 2.04 2.17 2.44 2.70 2.87 3.01 3.09 3.34 3.54 3.62 3.74 3.96 4.14 4.19 4.41 4.61 4.84 4.95 5.23 5.36 5.51 5.67 6.03 6.12 6.28 6.63 6.70 7.00 7.29 7.33 7.45 7.79 7.90 7.98 8.18 8.33 8.49 8.59 8.72 8.85 9.02 9.13 9.23 9.52 9.59 9.68 9.80 9.87 9.97 10.08 10.13 10.30 10.41 10.51 10.67 10.86 10.88 10.99 11.20 11.37 11.59 11.72 12.30 12.50 14.32

Further known sources of error: the phonons' missing dipole–dipole term.
